# Phonons of KSeBr3O in DFT: KSe5Br3N4O3

Calculated with VASP (r²SCAN+rVV10) and phonopy.

## The displacements

| Run | Atom | Displacement (Å) | Energy above the undisplaced cell (meV) | Restoring force over displacement (eV/Å²) | Electronic steps |
| --- | --- | --- | --- | --- | --- |
| 1 | O 1 | −0.0003 −0.0122 −0.0158 | 7.11 | 36.489 | 11 |
| 2 | O 1 | 0.0003 −0.0122 0.0158 | 0.92 | 3.862 | 11 |
| 3 | O 1 | −0.0159 −0.0122 −0.0001 | 1.92 | 8.665 | 11 |
| 4 | K 9 | −0.0003 −0.0122 −0.0158 | 0.42 | 1.817 | 12 |
| 5 | K 9 | 0.0003 −0.0122 0.0158 | 0.11 | 1.092 | 12 |
| 6 | K 9 | −0.0159 −0.0122 −0.0001 | 0.35 | 2.348 | 10 |
| 7 | Se 17 | −0.0003 −0.0122 −0.0158 | 7.67 | 39.122 | 11 |
| 8 | Se 17 | 0.0003 −0.0122 0.0158 | 2.42 | 10.209 | 11 |
| 9 | Se 17 | −0.0159 −0.0122 −0.0001 | 3.07 | 12.900 | 11 |
| 10 | Br 25 | −0.0003 −0.0122 −0.0158 | 0.59 | 1.762 | 12 |
| 11 | Br 25 | 0.0003 −0.0122 0.0158 | 0.54 | 2.614 | 12 |
| 12 | Br 25 | −0.0159 −0.0122 −0.0001 | 0.64 | 3.543 | 12 |
| 13 | Br 29 | −0.0003 −0.0122 −0.0158 | −0.06 | 1.489 | 10 |
| 14 | Br 29 | 0.0003 −0.0122 0.0158 | 0.10 | 1.894 | 10 |
| 15 | Br 29 | −0.0159 −0.0122 −0.0001 | 0.65 | 4.383 | 10 |
| 16 | Br 33 | −0.0003 −0.0122 −0.0158 | 1.39 | 5.816 | 12 |
| 17 | Br 33 | 0.0003 −0.0122 0.0158 | 0.22 | 3.831 | 11 |
| 18 | Br 33 | −0.0159 −0.0122 −0.0001 | 0.20 | 2.941 | 10 |
| 19 | O 1 | 0.0003 0.0122 0.0158 | 6.83 | 33.279 | 12 |
| 20 | O 1 | −0.0003 0.0122 −0.0158 | 0.64 | 3.959 | 11 |
| 21 | O 1 | 0.0159 0.0122 0.0001 | 1.59 | 8.920 | 11 |
| 22 | K 9 | 0.0003 0.0122 0.0158 | 0.31 | 1.809 | 10 |
| 23 | K 9 | −0.0003 0.0122 −0.0158 | 0.32 | 1.048 | 10 |
| 24 | K 9 | 0.0159 0.0122 0.0001 | 0.55 | 2.232 | 12 |
| 25 | Se 17 | 0.0003 0.0122 0.0158 | 7.31 | 35.857 | 11 |
| 26 | Se 17 | −0.0003 0.0122 −0.0158 | 1.63 | 10.067 | 12 |
| 27 | Se 17 | 0.0159 0.0122 0.0001 | 2.09 | 12.951 | 11 |
| 28 | Br 25 | 0.0003 0.0122 0.0158 | 0.12 | 1.815 | 10 |
| 29 | Br 25 | −0.0003 0.0122 −0.0158 | 0.50 | 2.610 | 11 |
| 30 | Br 25 | 0.0159 0.0122 0.0001 | 0.74 | 3.380 | 12 |
| 31 | Br 29 | 0.0003 0.0122 0.0158 | 0.66 | 1.508 | 12 |
| 32 | Br 29 | −0.0003 0.0122 −0.0158 | 0.65 | 1.830 | 10 |
| 33 | Br 29 | 0.0159 0.0122 0.0001 | 1.14 | 4.588 | 12 |
| 34 | Br 33 | 0.0003 0.0122 0.0158 | 1.01 | 6.187 | 11 |
| 35 | Br 33 | −0.0003 0.0122 −0.0158 | 1.30 | 3.793 | 12 |
| 36 | Br 33 | 0.0159 0.0122 0.0001 | 0.99 | 2.983 | 10 |

## The run that the report quotes

```
DAV:   5    -0.583728134184E+03    0.22766E-02   -0.72234E-03   632   0.493E-01    0.243E-01
DAV:   6    -0.583728314766E+03   -0.18058E-03   -0.62607E-03   744   0.273E-01    0.153E-01
DAV:   7    -0.583728216925E+03    0.97842E-04   -0.81758E-04   648   0.176E-01    0.357E-02
DAV:   8    -0.583728231132E+03   -0.14207E-04   -0.21379E-04   592   0.501E-02    0.179E-02
DAV:   9    -0.583728229759E+03    0.13733E-05   -0.25740E-05   600   0.266E-02    0.116E-02
DAV:  10    -0.583728232039E+03   -0.22799E-05   -0.98232E-06   480   0.119E-02    0.614E-03
DAV:  11    -0.583728233100E+03   -0.10616E-05   -0.13722E-06   296   0.845E-03
   1 F= -.58372823E+03 E0= -.58372823E+03  d E =-.480390E-14
```

```
  FREE ENERGIE OF THE ION-ELECTRON SYSTEM (eV)
  ---------------------------------------------------
  free  energy   TOTEN  =      -583.72823310 eV

  energy  without entropy=     -583.72823310  energy(sigma->0) =     -583.72823310
 POSITION                                       TOTAL-FORCE (eV/Angst)
 -----------------------------------------------------------------------------------
     -4.29485     -8.54526      3.96820         0.005903      0.000913     -0.008643
     -4.47544     -8.54526     -5.61943         0.006773      0.010572     -0.002373
     -0.41853    -12.24089      0.78211        -0.010550      0.002506      0.007573
     -0.41853     -4.84963      0.78211        -0.007207      0.004079      0.006951
     -5.13191    -13.62853      5.53241         0.162243     -0.651630     -0.360204
     -5.31251    -13.62853     -4.05522        -0.008889     -0.002646      0.006722
     -9.18882    -17.32416     -0.86913         0.007489     -0.005210     -0.006161
     -9.18882     -9.93290     -0.86913         0.010667     -0.003249     -0.007267
     -2.77415     -7.09438     -4.21318         0.007908     -0.006991      0.005374
     -2.59355     -7.09438      5.37445        -0.003932     -0.001560      0.004956
     -2.11983     -3.39875     -0.62414        -0.000643     -0.004935     -0.006108
     -2.11983    -10.79002     -0.62414         0.004484     -0.000860     -0.005467
     -7.01380    -15.07940     -5.46147         0.004251      0.003832     -0.003350
     -6.83321    -15.07940      4.12616        -0.004314     -0.011047     -0.013297
     -7.48753    -11.38377      0.53712        -0.005448      0.000880      0.002612
     -7.48753    -18.77503      0.53712         0.001330      0.000399      0.000134
     -5.52354    -12.26189      6.28204        -0.140137      0.701779      0.448818
     -5.70384    -12.24968     -3.28976         0.019284      0.014028     -0.014281
     -8.79750    -15.94531     -1.63459        -0.012573      0.015310      0.012560
     -8.79750     -8.55405     -1.63459        -0.024848      0.017707      0.014630
     -3.90352     -9.92411      3.20273         0.001939     -0.008490      0.015927
     -4.08412     -9.92411     -6.38490        -0.019828     -0.020787      0.005979
     -0.80986    -13.61974      1.54757         0.026941     -0.017228     -0.015129
     -0.80986     -6.22848      1.54757         0.013368     -0.014396     -0.015413
     -3.03633    -11.08774      5.81063        -0.013924      0.005803     -0.006998
     -3.21692    -11.08774     -3.77700        -0.011942      0.011501      0.007190
     -1.67706    -14.78337     -1.06032         0.013127      0.010726     -0.006408
     -1.67706     -7.39210     -1.06032         0.011243      0.010623     -0.006946
     -7.95833    -12.78114      6.86262         0.002258     -0.038494     -0.016351
     -8.13892    -12.78114     -2.72501         0.005579     -0.025416     -0.002906
     -6.36241    -16.47677     -2.19934        -0.009133     -0.031178      0.000154
     -6.36241     -9.08551     -2.19934        -0.002639     -0.025752      0.000687
     -9.59449    -16.49883     -3.90975        -0.015351     -0.013969      0.022456
     -9.41389    -16.49883      5.67788        -0.013436     -0.014291      0.023969
     -4.90685     -5.41194     -1.01460        -0.000003     -0.005089     -0.076496
     -4.90685    -12.80320     -1.01460         0.014269     -0.013906     -0.023745
     -0.19347     -5.67495     -5.76490         0.013841      0.013829     -0.024162
     -0.01287     -5.67495      3.82273         0.015746      0.014034     -0.021990
     -4.70051     -9.37058      0.92757        -0.016016      0.014808      0.024675
     -4.70051    -16.76184      0.92757        -0.013446      0.013993      0.027991
     -3.24494    -13.08828      2.11232         0.000951      0.027167     -0.001410
     -3.24494     -5.69701      2.11232         0.009806      0.025206     -0.000153
     -1.46844     -9.39265      2.63798        -0.010830      0.023779      0.003248
     -1.64903     -9.39265     -6.94965        -0.005578      0.026855      0.003204
     -7.93030    -14.78168      0.97330        -0.010305     -0.010667      0.008583
     -7.93030     -7.39042      0.97330        -0.014784     -0.011264      0.007519
     -6.39044    -11.08605      3.68998         0.004041     -0.021609     -0.010650
     -6.57103    -11.08605     -5.89765         0.012316     -0.009666     -0.006003
 -----------------------------------------------------------------------------------
    total drift:                                0.000242      0.000248      0.000028
```

## Frequencies at the wave vectors that the supercell holds, in THz

(0.500, 0.500, 0.500): 0.49 0.49 0.74 0.74 1.04 1.04 1.16 1.16 1.32 1.32 1.49 1.49 1.62 1.62 1.71 1.71 1.73 1.73 1.85 1.85 2.02 2.02 2.15 2.15 2.31 2.31 2.37 2.37 2.73 2.73 2.74 2.74 2.84 2.84 3.04 3.04 3.14 3.14 3.40 3.40 3.50 3.50 3.75 3.75 3.84 3.84 3.91 3.91 4.31 4.31 4.81 4.81 5.30 5.30 5.52 5.52 6.19 6.19 6.47 6.47 7.74 7.74 8.14 8.14 9.29 9.29 9.41 9.41 27.68 27.68 28.15 28.15

Further known sources of error: the phonons' missing dipole–dipole term.
